# A search for the easiest hydrolysis for S1: Rb3Cu2SeBr3

Its self-consistent runs, the preliminary ones and those for corrections included. Energies and band edges depend on the cutoff and k-points, and different programs and functionals share no zero
| Program | Functional | Cutoff (eV) | Cell | Å³/atom | k-points | Energy (eV) | Pressure (GPa) | Largest force (eV/Å) |
| --- | --- | --- | --- | --- | --- | --- | --- | --- |
| VASP | r2scan+rvv10 (spin) | 500 | Rb1Br1 | 35.125 | 10 | −32.89700 |  | 0.0000 |
| VASP | r2scan+rvv10 | 600 | Rb1Br1 | 33.980 | 8 | −32.90203 | 0.019 | 0.0000 |
| VASP | r2scan+rvv10 | 600 | Rb1Br1 | 33.980 | 20 | −32.90230 | 0.028 | 0.0000 |
| VASP | r2scan+rvv10 (spin) | 500 | Cu6Se4 | 17.336 | 8 | −121.78538 |  | 0.0428 |
| VASP | r2scan+rvv10 (spin) | 600 | Cu6Se4 | 17.065 | 12 | −121.77541 | 0.052 | 0.0056 |
| VASP | r2scan+rvv10 | 500 | Cu6Se4 | 17.065 | 26 | −121.79115 |  | 0.0293 |
| VASP | r2scan+rvv10 (spin) | 500 | Cu6Se4 | 17.065 | 26 | −121.79847 |  | 0.0217 |
| VASP | r2scan+rvv10 (spin) | 600 | Cu6Se4 | 17.065 | 42 | −121.77270 | −0.038 | 0.0101 |
| VASP | r2scan+rvv10 (spin) | 500 | Rb1Br1 | 41.707 | 8 | −32.89345 |  | 0.0000 |
| VASP | r2scan+rvv10 | 600 | Rb1Br1 | 40.230 | 8 | −32.89887 | 0.018 | 0.0000 |
| VASP | r2scan+rvv10 | 600 | Rb1Br1 | 40.230 | 16 | −32.89905 | 0.025 | 0.0000 |
| VASP | r2scan+rvv10 | 600 | O1H2 | 650.000 | 1 | −15.06425 | −0.002 | 0.0013 |
| VASP | r2scan+rvv10 | 600 | O1H2 | 650.000 | 1 | −15.06426 | −0.002 | 0.0012 |
| VASP | r2scan+rvv10 | 600 | Se1H2 | 650.000 | 1 | −20.67330 | −0.001 | 0.0004 |
